# A swap for F3-1: Np5Ge4F28

Its self-consistent runs, the preliminary ones and those for corrections included. Energies and band edges depend on the cutoff and k-points, and different programs and functionals share no zero. A gap that is reported also takes in k-points off these meshes. More runs aren't shown, and the results use them
| Program | Functional | Cutoff (eV) | Cell | Å³/atom | k-points | Energy (eV) | Band edges on its mesh (eV) | Pressure (GPa) | Largest force (eV/Å) |
| --- | --- | --- | --- | --- | --- | --- | --- | --- | --- |
| Our DFT code | r2scan+rvv10 (spin) | 500 | Np5Ge4F28 | 15.772 | 14 | −112755.47702 | 4.8848 6.1555 | −0.018 | 0.1308 |
| Our DFT code | r2scan+rvv10 (spin) | 500 | Np5Ge4F28 | 15.766 | 14 | −112755.49231 | 4.8882 6.1257 | 0.004 | 0.0062 |
| Our DFT code | r2scan+rvv10 (spin) | 500 | Np5Ge4F28 | 15.766 | 42 | −112755.49238 | 4.8907 6.1252 | 0.004 | 0.0051 |
| Our DFT code | r2scan+rvv10 (spin) | 500 | Np10Ge8F56 | 15.766 | 6 | −225510.09339 | 5.1687 5.9179 | −0.049 | 0.0248 |
| Our DFT code | r2scan+rvv10 (spin) | 500 | Np10Ge8F56 | 15.766 | 6 | −225509.21651 | 5.1610 5.9704 | −0.070 | 0.2314 |
| Our DFT code | r2scan+rvv10 (spin) | 500 | Ge8Np10F56 | 15.766 | 6 | −225509.74636 | 4.8627 5.8193 | −1.088 | 0.0182 |
| Our DFT code | r2scan+rvv10 (spin) | 500 | Ge8Np10F56 | 15.766 | 6 | −225510.55853 | 4.8340 5.9490 | −1.062 | 0.1617 |
| Our DFT code | r2scan+rvv10 (spin) | 500 | Ge8Np10F56 | 15.766 | 6 | −225510.56139 | 4.8441 5.9318 | −1.074 | 0.0124 |
| Our DFT code | r2scan+rvv10 (spin) | 500 | Np5Ge4F28 | 15.766 | 10 | −112755.49240 | 4.8905 6.1256 | 0.004 | 0.0076 |
| Our DFT code | r2scan+rvv10 (spin) | 500 | Np5Ge4F28 | 15.766 | 42 | −112755.49238 | 4.8907 6.1252 |  |  |
| Our DFT code | r2scan+rvv10 (spin) | 500 | Np10Ge8F56 | 15.766 | 6 | −225509.05750 |  | −1.477 | 0.0201 |
| Our DFT code | r2scan+rvv10 (spin) | 500 | Np10Ge8F56 | 15.766 | 6 | −225509.58513 | 4.9515 5.7704 | −1.339 | 0.4559 |
| Our DFT code | r2scan+rvv10 (spin) | 500 | Np10Ge8F56 | 15.766 | 6 | −225510.47427 | 4.9418 5.7698 | −1.320 | 0.4478 |
| Our DFT code | r2scan+rvv10 (spin) | 500 | Np10Ge8F56 | 15.766 | 6 | −225510.54257 | 4.8201 5.7452 | −1.541 | 0.0205 |
| Our DFT code | r2scan+rvv10 (spin) | 500 | Np5Ge4F28 | 15.766 | 19 | −112755.49230 | 4.8891 6.1254 | 0.004 | 0.0051 |
| Our DFT code | r2scan+rvv10 (spin) | 500 | Ge8Np10F56 | 15.766 | 10 | −225510.56119 | 4.8438 5.9318 | −1.074 | 0.0124 |
| Our DFT code | r2scan+rvv10 (spin) | 500 | Np10Ge8F56 | 15.766 | 10 | −225510.54232 | 4.8200 5.7456 | −1.541 | 0.0218 |
| Our DFT code | r2scan+rvv10 (spin) | 500 | Np10Ge8F56 | 15.766 | 6 | −225508.53439 | 5.6199 6.0193 | −0.129 | 0.0158 |
